# Phonons of Pd in DFT: Os5Pd3

Calculated with VASP (r²SCAN+rVV10) and phonopy.

## The displacements

| Run | Atom | Displacement (Å) | Energy above the undisplaced cell (meV) | Restoring force over displacement (eV/Å²) | Electronic steps |
| --- | --- | --- | --- | --- | --- |
| 1 | Pd 1 | 0.0000 0.0141 0.0141 | 1.94 | 9.640 | 21 |
| 2 | Pd 1 | 0.0000 −0.0141 −0.0141 | 1.93 | 9.663 | 22 |

## The run that the report quotes

```
DAV:  16    -0.568732142840E+03    0.85741E-04   -0.13920E-03 16864   0.373E-01    0.121E-01
DAV:  17    -0.568732081169E+03    0.61672E-04   -0.36382E-04 15288   0.188E-01    0.849E-02
DAV:  18    -0.568732056111E+03    0.25058E-04   -0.10840E-04 15688   0.106E-01    0.635E-02
DAV:  19    -0.568732042791E+03    0.13320E-04   -0.30938E-05 15752   0.409E-02    0.446E-02
DAV:  20    -0.568732039287E+03    0.35037E-05   -0.11860E-05 12472   0.310E-02    0.249E-02
DAV:  21    -0.568732034444E+03    0.48431E-05   -0.62053E-06  9168   0.284E-02    0.137E-02
DAV:  22    -0.568732034358E+03    0.85900E-07   -0.38235E-06  6808   0.170E-02
   1 F= -.56873203E+03 E0= -.56856912E+03  d E =-.325837E+00
```

```
  FREE ENERGIE OF THE ION-ELECTRON SYSTEM (eV)
  ---------------------------------------------------
  free  energy   TOTEN  =      -568.73203436 eV

  energy  without entropy=     -568.40619782  energy(sigma->0) =     -568.56911609
 POSITION                                       TOTAL-FORCE (eV/Angst)
 -----------------------------------------------------------------------------------
      0.00000      5.82286      5.82286        -0.000000      0.136660      0.136660
      0.00000      1.94567      1.94567        -0.000000     -0.034133     -0.034133
      0.00000      3.89134      3.89134        -0.000000     -0.037516     -0.037516
      1.94567      0.00000      1.94567        -0.017870      0.001487     -0.016692
      1.94567      1.94567      3.89134         0.000644     -0.001308     -0.001042
      1.94567      3.89134      5.83700         0.019604     -0.017494      0.002110
      3.89134      0.00000      3.89134        -0.019604      0.002110     -0.017494
      3.89134      1.94567      5.83700         0.017870     -0.016692      0.001487
      3.89134      3.89134      7.78267        -0.000644     -0.001042     -0.001308
      1.94567      1.94567      0.00000        -0.017870     -0.016692      0.001487
      1.94567      3.89134      1.94567         0.000644     -0.001042     -0.001308
      1.94567      5.83700      3.89134         0.019604      0.002110     -0.017494
      3.89134      1.94567      1.94567        -0.000954     -0.000389     -0.000389
      3.89134      3.89134      3.89134         0.001017     -0.000500     -0.000500
      3.89134      5.83700      5.83700        -0.000201      0.000207      0.000207
      5.83700      1.94567      3.89134        -0.000000      0.002204      0.001778
      5.83700      3.89134      5.83700        -0.000000     -0.000609     -0.000496
      5.83700      5.83700      7.78267        -0.000000      0.000278     -0.000925
      3.89134      3.89134      0.00000        -0.019604     -0.017494      0.002110
      3.89134      5.83700      1.94567         0.017870      0.001487     -0.016692
      3.89134      7.78267      3.89134        -0.000644     -0.001308     -0.001042
      5.83700      3.89134      1.94567        -0.000000      0.001778      0.002204
      5.83700      5.83700      3.89134        -0.000000     -0.000496     -0.000609
      5.83700      7.78267      5.83700        -0.000000     -0.000925      0.000278
      7.78267      3.89134      3.89134        -0.001017     -0.000500     -0.000500
      7.78267      5.83700      5.83700         0.000201      0.000207      0.000207
      7.78267      7.78267      7.78267         0.000954     -0.000389     -0.000389
 -----------------------------------------------------------------------------------
    total drift:                               -0.000001      0.000274      0.000274
```

## Frequencies at the wave vectors that the supercell holds, in THz

(−0.333, −0.333, −0.333): 2.79 2.79 6.01

(0.333, −0.333, −0.333): 3.93 5.74 5.74

(0.000, −0.333, −0.333): 4.04 4.04 5.88
